# Local structure and the atoms' vibrations: Mn2Si3S9O, polymorph F2

The nominal charges in Mn2Si3S9O are Mn +4, Si +4, S -2 and O -2.

Local structure and the atoms' vibrations of polymorph F2: near contacts, from the learned potential's harmonic phonons
Polymorph F2's values are those of ordering F2-1 (P1, 30 atoms) alone. It stands for 100% of the weight at 300 K, which is its own and that of any other orderings that weren't calculated and are assigned to it. It is periodic, so disorder among the sites isn't included.
| Pair | Contacts in the primitive cell | Mean length (Å) | Static variance (Å²) | Thermal σ² at 20 K (Å²) | At 300 K | Range of lengths (Å) | Range of σ² at 300 K |
| --- | --- | --- | --- | --- | --- | --- | --- |
| Si–O | 4 | 1.616 | 0.0000 | 0.0017 | 0.0018 | 1.611 to 1.626 | 0.0018 to 0.0019 |
| Si–S | 20 | 2.127 | 0.0012 | 0.0022 | 0.0027 | 2.080 to 2.188 | 0.0024 to 0.0034 |
| S–S | 4 | 2.070 | 0.0002 | 0.0022 | 0.0027 | 2.052 to 2.094 | 0.0025 to 0.0029 |
| Mn–S | 19 | 2.538 | 0.0139 | 0.0037 | 0.0097 | 2.395 to 2.865 | 0.0049 to 0.0339 |

The atoms' vibrations in F2, where β is the reduced partition function ratio for a nominal isotope one unit heavier than the element's mean mass
| Element | Kinetic energy at 300 K (meV) | Mean force constant (N/m) | 1000 ln β per mass unit at 300 K | At 600 K |
| --- | --- | --- | --- | --- |
| O | 60.51 | 365 | 49.46 | 14.97 |
| Si | 54.35 | 396 | 20.71 | 5.69 |
| S | 45.19 | 175 | 7.51 | 1.97 |
| Mn | 40.94 | 97 | 1.50 | 0.38 |

Limits and warnings
The motion is harmonic, so the peaks are symmetric. These values have no error bar of their own. In a shaken cell the potential's harmonic forces are 1.03 times r²SCAN+rVV10's (with 2 of the cell's spins up and 2 down, and U = 1.80 eV on Mn, from the calculation of U), and σ² goes as the inverse square root of that ratio when cold and as its inverse when hot.
The potential has no spins, so magnetic order, its heat capacity and its coupling to the lattice are left out.
For Mn in F2 42% of the rms force isn't harmonic at 600 K, so that element's motion is rough from there.
No separate long-range electric term is added to the phonons, so the splitting of longitudinal from transverse optical modes is missing at Γ and rough near it.

Wall time and hardware
The phonons, the pair distributions and the neutron spectra together, in the learned potential, for F2 (30 atoms in the cell): 28 s on one H100 and 20 CPU cores, both shared with up to five other calculations.
